# Phonons of CaF2 in DFT: K6CaPbSe4O12F2

Calculated with VASP (r²SCAN+rVV10) and phonopy.

## The displacements

| Run | Atom | Displacement (Å) | Energy above the undisplaced cell (meV) | Restoring force over displacement (eV/Å²) | Electronic steps |
| --- | --- | --- | --- | --- | --- |
| 1 | F 1 | −0.0053 −0.0107 −0.0160 | 1.63 | 5.743 | 9 |
| 2 | Ca 41 | −0.0053 −0.0107 −0.0160 | 2.28 | 9.000 | 9 |
| 3 | F 1 | 0.0053 0.0107 0.0160 | 1.66 | 5.928 | 9 |
| 4 | Ca 41 | 0.0053 0.0107 0.0160 | 2.28 | 9.011 | 9 |

## The run that the report quotes

```
DAV:   3    -0.603500002295E+03    0.16409E-01   -0.80264E-02   984   0.139E+00    0.252E+00
DAV:   4    -0.603494567827E+03    0.54345E-02   -0.11443E-02   952   0.437E-01    0.931E-01
DAV:   5    -0.603491560029E+03    0.30078E-02   -0.17816E-02   944   0.366E-01    0.204E-01
DAV:   6    -0.603491678321E+03   -0.11829E-03   -0.17519E-03   912   0.211E-01    0.129E-01
DAV:   7    -0.603491686992E+03   -0.86714E-05   -0.85389E-05   976   0.484E-02    0.347E-02
DAV:   8    -0.603491691048E+03   -0.40557E-05   -0.41319E-05   904   0.259E-02    0.150E-02
DAV:   9    -0.603491690316E+03    0.73182E-06   -0.22250E-06   464   0.109E-02
   1 F= -.60349169E+03 E0= -.60349169E+03  d E =-.110728E-15
```

```
  FREE ENERGIE OF THE ION-ELECTRON SYSTEM (eV)
  ---------------------------------------------------
  free  energy   TOTEN  =      -603.49169032 eV

  energy  without entropy=     -603.49169032  energy(sigma->0) =     -603.49169032
 POSITION                                       TOTAL-FORCE (eV/Angst)
 -----------------------------------------------------------------------------------
     -9.47354     -9.47354     -4.06009         0.009365      0.013530      0.017472
     -1.35336    -12.18027     -4.06009        -0.000721      0.013311      0.017778
     -1.35336     -9.47354     -1.35336        -0.001047     -0.002879     -0.004167
     -4.06009    -12.18027     -6.76682        -0.002502      0.002065      0.000981
     -4.06009     -9.47354     -4.06009         0.004800     -0.000289      0.001461
     -4.06009     -6.76681     -1.35336        -0.007011     -0.000605     -0.000155
      1.35336     -4.06009     -4.06009         0.006637      0.006334      0.014880
     -6.76682     -6.76682      1.35336        -0.002834     -0.003003     -0.010189
      4.06009     -4.06009     -1.35336        -0.002254      0.001708     -0.001984
      1.35336     -6.76682     -6.76682         0.002168     -0.005218      0.000890
      1.35336    -12.18027     -6.76682         0.003981      0.008602      0.012979
      1.35336     -9.47354     -4.06009        -0.001206     -0.007536     -0.000803
      1.35336     -6.76682     -1.35336        -0.000375      0.002908     -0.003882
     -1.35336     -9.47354     -6.76681         0.000292      0.000692      0.000956
     -1.35336     -6.76682     -4.06009         0.000379     -0.001661      0.002420
     -1.35336     -4.06009     -1.35336         0.000495      0.001977     -0.001647
     -4.06009     -4.06009      1.35336         0.001665     -0.000383     -0.006205
      4.06009     -9.47354     -6.76682        -0.001471      0.000282      0.003849
      4.06009     -6.76681     -4.06009         0.001627     -0.000534     -0.000885
     -4.06009     -6.76682     -6.76682        -0.000588     -0.000787     -0.002156
     -6.76681     -6.76682     -1.35336         0.012420      0.016354      0.020466
      1.35336     -9.47354     -1.35336        -0.002757     -0.003113     -0.010108
     -1.35336    -12.18027     -6.76681         0.006445      0.006387      0.014675
     -1.35336     -9.47354     -4.06009         0.002240     -0.005319      0.000963
     -1.35336     -6.76682     -1.35336        -0.002211      0.001489     -0.001988
     -4.06009     -9.47354     -6.76682         0.001637     -0.000632     -0.000915
     -4.06009     -6.76682      1.35336        -0.001034     -0.003064     -0.004140
     -6.76682     -9.47354     -4.06009         0.000590      0.011955      0.016544
     -4.06009    -12.18027     -4.06009         0.004821     -0.000450      0.001446
     -4.06009     -9.47354     -1.35336        -0.002411      0.002040      0.000954
     -4.06009     -4.06009     -1.35336        -0.000562     -0.000876     -0.002083
      4.06009     -6.76682     -1.35336         0.000548      0.001758     -0.001688
      1.35336     -9.47354     -6.76682         0.000422     -0.001707      0.002413
      1.35336     -6.76682     -4.06009         0.000366      0.000501      0.000981
      1.35336     -4.06009     -1.35336        -0.000378      0.002866     -0.003890
     -1.35336     -6.76681     -6.76681        -0.001148     -0.007618     -0.000846
     -4.06009     -6.76682     -4.06009        -0.001398      0.000088      0.003888
      6.76681     -6.76682     -4.06009         0.001770     -0.000608     -0.006225
      4.06009     -9.47354     -9.47354        -0.006935     -0.000701     -0.000167
     -1.35336     -4.06009     -4.06009         0.004168      0.008676      0.012860
     -8.11483     -8.10949     -2.69069        -0.048225     -0.096194     -0.144576
      0.00000    -10.82690     -2.70673        -0.002345      0.023128      0.022965
     -0.00000     -8.12018     -0.00000         0.018241     -0.007160      0.016540
     -2.70673    -10.82690     -5.41345        -0.007899      0.002566     -0.011796
     -2.70673     -8.12018     -2.70673         0.001267      0.000907     -0.001705
     -2.70673     -5.41345     -0.00000         0.001529      0.000682      0.004963
     -5.41345     -8.12018     -0.00000         0.018342     -0.007409      0.016652
     -8.12018    -10.82690     -5.41345        -0.002084      0.023182      0.022686
      2.70673     -8.12018     -8.12018         0.001442      0.001017     -0.001550
      2.70673     -5.41345     -5.41345        -0.007904      0.002298     -0.011702
     -5.41345     -5.41345     -2.70673         0.013417      0.011522     -0.012863
      2.70673     -8.12018     -2.70673         0.000537      0.000930      0.007281
      0.00000    -10.82690     -8.12018        -0.003053     -0.009066      0.001720
     -0.00000     -8.12018     -5.41345        -0.001469      0.007584     -0.004282
      0.00000     -5.41345     -2.70673        -0.002951     -0.009195      0.001492
      0.00000     -2.70673     -0.00000         0.000290      0.000722      0.007448
     -5.41345     -8.12018     -5.41345        -0.010968     -0.007057      0.004904
      5.41345     -8.12018     -5.41345        -0.011081     -0.007250      0.004847
      5.41345     -5.41345     -2.70673         0.001636      0.000785      0.004862
     -2.70673     -5.41345     -5.41345         0.013283      0.011467     -0.012621
 -----------------------------------------------------------------------------------
    total drift:                                0.000257     -0.000058     -0.000185
```

## Frequencies at the wave vectors that the supercell holds, in THz

(−0.100, 0.200, 0.300): 3.91 4.15 7.13 7.19 7.33 7.92 9.94 10.39 12.96

(−0.150, 0.300, −0.050): 4.17 4.41 6.89 8.00 8.36 8.85 9.08 10.13 12.11

(0.500, 0.000, 0.500): 4.44 5.70 5.70 5.88 5.88 9.87 10.39 10.39 12.11

(−0.250, −0.500, 0.250): 5.00 5.21 6.14 7.87 7.87 8.67 8.67 10.85 11.54

(0.200, −0.400, 0.400): 5.07 5.57 5.72 7.37 8.10 8.43 9.14 10.73 11.75

Further known sources of error: the electrons' incomplete convergence; the phonons' missing dipole–dipole term.
